# Searches of neighbouring compositions: SmMgScInF11

DFT here is VASP in r²SCAN+rVV10. “The potential” is a learned interatomic potential.

ScIn3F12, as DFT relaxed it:
P-1; a 5.151, b 5.698, c 15.354, α 82.1, β 90.0, γ 90.0
Sc 2i 0.250 0.255 0.375
In 2i 0.750 0.746 0.874
In 2i 0.250 0.245 0.876
In 2i 0.750 0.754 0.375
F 2i 0.391 0.259 0.252
F 2i 0.577 0.420 0.913
F 2i 0.424 0.919 0.913
F 2i 0.098 0.249 0.001
F 2i 0.077 0.927 0.163
F 2i 0.921 0.427 0.163
F 2i 0.601 0.761 0.250
F 2i 0.938 0.076 0.341
F 2i 0.069 0.567 0.340
F 2i 0.889 0.749 0.502
F 2i 0.438 0.567 0.590
F 2i 0.572 0.059 0.590
Sc has 6 F at 2.01–2.02 Å; In has 6 F at 2.07–2.08 Å.

The relaxation of ScIn3F12 on the coarser k-mesh, printed by the script:
step   energy/eV  volume/Å³  force/(eV/Å)  pressure/GPa  cycles
   1  -329.80354     476.27        0.2052         1.592      23
   2   -329.8579    466.794        0.1981         1.627      13
   3  -329.93109    455.699        0.1817         1.464      14
   4  -329.98198    446.765        0.1339         0.995      17
   5  -329.98869    440.425        0.0666        -0.193      15
   6  -329.99768    448.133        0.0544         -0.46      23
   7  -330.00185    445.671        0.0329         0.217      14
   8  -330.00308    444.214        0.0454          0.18      14
   9  -330.00458    446.395        0.0117        -0.077      19

VASP's OSZICAR for ScIn3F12, on the final 5×4×2 k-mesh:
       N       E                     dE             d eps       ncg     rms          rms(c)
DAV:   1    -0.330034389262E+03   -0.33003E+03   -0.51801E+00 14192   0.258E+01    0.399E+00
DAV:   2    -0.329999235555E+03    0.35154E-01   -0.60990E-01 15048   0.110E+01    0.297E+00
DAV:   3    -0.330004974383E+03   -0.57388E-02   -0.17857E-01 14856   0.502E+00    0.202E+00
DAV:   4    -0.330005439300E+03   -0.46492E-03   -0.44969E-02 15032   0.382E+00    0.353E-01
DAV:   5    -0.330005429342E+03    0.99573E-05   -0.87845E-03 14560   0.161E+00    0.185E-01
DAV:   6    -0.330005535139E+03   -0.10580E-03   -0.21463E-03 15000   0.596E-01    0.125E-01
DAV:   7    -0.330005585130E+03   -0.49991E-04   -0.43882E-04 15048   0.399E-01    0.475E-02
DAV:   8    -0.330005602985E+03   -0.17854E-04   -0.74120E-05 10224   0.165E-01    0.288E-02
DAV:   9    -0.330005604402E+03   -0.14170E-05   -0.23608E-05  7064   0.942E-02
   1 F= -.33000560E+03 E0= -.33000560E+03  d E =-.213742E-25

Sc3InF12, as DFT relaxed it:
P-1; a 5.230, b 5.632, c 15.370, α 95.8, β 90.0, γ 90.0
Sc 2i 0.750 0.745 0.626
Sc 2i 0.251 0.255 0.125
Sc 2i 0.750 0.755 0.124
In 2i 0.249 0.245 0.624
F 2i 0.882 0.750 0.503
F 2i 0.572 0.432 0.593
F 2i 0.444 0.949 0.095
F 2i 0.065 0.567 0.658
F 2i 0.945 0.061 0.154
F 2i 0.623 0.760 0.248
F 2i 0.372 0.259 0.250
F 2i 0.073 0.940 0.342
F 2i 0.563 0.076 0.408
F 2i 0.868 0.750 0.000
F 2i 0.557 0.448 0.095
F 2i 0.056 0.562 0.155
Sc has 6 F at 2.01–2.02 Å; In has 6 F at 2.07 Å.

The relaxation of Sc3InF12 on the coarser k-mesh, printed by the script:
step   energy/eV  volume/Å³  force/(eV/Å)  pressure/GPa  cycles
   1  -318.43774    496.946        0.1814          0.57      11
   2  -318.47965    487.068        0.1847         0.732      14
   3  -318.55021    473.423        0.1656         0.434      14
   4  -318.58889    461.817        0.1322        -0.053      14
   5  -318.61422    454.298        0.0621        -0.267      13
   6  -318.61942    446.068        0.1386        -0.237      14
   7  -318.62365    449.709        0.0338         0.035      14
   8  -318.61703    456.425        0.0727         0.045      15
   9  -318.62302    452.496        0.0121        -0.096      12
  10  -318.62423    450.376        0.0185        -0.096      13

VASP's OSZICAR for Sc3InF12, on the final 5×4×2 k-mesh:
       N       E                     dE             d eps       ncg     rms          rms(c)
DAV:   1    -0.318944127128E+03   -0.31894E+03   -0.67191E+00 14064   0.217E+01    0.429E+00
DAV:   2    -0.318623658848E+03    0.32047E+00   -0.11025E+00 14448   0.120E+01    0.176E+00
DAV:   3    -0.318624737154E+03   -0.10783E-02   -0.27042E-01 14344   0.392E+00    0.155E+00
DAV:   4    -0.318628938648E+03   -0.42015E-02   -0.33588E-02 14688   0.183E+00    0.177E+00
DAV:   5    -0.318625810487E+03    0.31282E-02   -0.11840E-02 13376   0.136E+00    0.104E+00
DAV:   6    -0.318625774401E+03    0.36086E-04   -0.48513E-03 14512   0.512E-01    0.829E-01
DAV:   7    -0.318626074983E+03   -0.30058E-03   -0.11288E-03 13776   0.306E-01    0.705E-01
DAV:   8    -0.318624796822E+03    0.12782E-02   -0.11030E-03 14104   0.390E-01    0.534E-01
DAV:   9    -0.318624614036E+03    0.18279E-03   -0.41609E-04 14136   0.195E-01    0.396E-01
DAV:  10    -0.318624502943E+03    0.11109E-03   -0.74148E-05  8944   0.154E-01    0.290E-01
DAV:  11    -0.318624387375E+03    0.11557E-03   -0.43621E-04 13752   0.186E-01    0.154E-01
DAV:  12    -0.318624379153E+03    0.82216E-05   -0.69074E-05 10016   0.854E-02
   1 F= -.31862438E+03 E0= -.31862438E+03  d E =-.386786E-18

Mg2Sc3InF16, as DFT relaxed it:
P1; a 6.468, b 8.647, c 10.801, α 67.9, β 88.2, γ 90.0
Mg 0.453 0.179 0.826
Mg 0.953 0.678 0.322
Mg 0.952 0.679 0.826
Mg 0.453 0.177 0.323
Sc 0.983 0.016 0.476
Sc 0.483 0.516 0.981
Sc 0.924 0.338 0.169
Sc 0.453 0.487 0.505
Sc 0.954 0.986 0.010
Sc 0.454 0.869 0.139
In 0.954 0.369 0.639
In 0.421 0.838 0.670
F 0.407 0.012 0.753
F 0.640 0.704 0.814
F 0.637 0.309 0.668
F 0.926 0.153 0.099
F 0.707 0.932 0.572
F 0.964 0.817 0.930
F 0.459 0.317 0.427
F 0.955 0.173 0.828
F 0.140 0.202 0.306
F 0.918 0.508 0.248
F 0.579 0.359 0.164
F 0.983 0.201 0.547
F 0.204 0.424 0.074
F 0.142 0.812 0.171
F 0.496 0.349 0.899
F 0.766 0.153 0.339
F 0.937 0.545 0.720
F 0.273 0.336 0.681
F 0.074 0.860 0.664
F 0.473 0.700 0.051
F 0.141 0.527 0.463
F 0.828 0.497 0.986
F 0.988 0.847 0.397
F 0.262 0.646 0.842
F 0.763 0.546 0.473
F 0.449 0.036 0.220
F 0.266 0.047 0.980
F 0.433 0.652 0.596
F 0.638 0.023 0.968
F 0.322 0.996 0.480
F 0.768 0.830 0.180
F 0.454 0.678 0.322
Mg has 6 F at 1.92–2.05 Å; Sc has 7 F at 1.96–2.24 Å; In has 7 F at 2.02–2.27 Å.

The relaxation of Mg2Sc3InF16 on the coarser k-mesh, printed by the script:
step   energy/eV  volume/Å³  force/(eV/Å)  pressure/GPa  cycles
   1  -403.88418    559.099        0.2647         0.366      15
   2  -403.90397    558.328        0.0428         0.087      13
   3  -403.90489    559.704        0.0578         -0.08      16
   4  -403.90768    559.355        0.0075        -0.011      15

VASP's OSZICAR for Mg2Sc3InF16, on the final 4×3×3 k-mesh:
       N       E                     dE             d eps       ncg     rms          rms(c)
DAV:   1    -0.404000550730E+03   -0.40400E+03   -0.72440E+00 14888   0.193E+01    0.313E+00
DAV:   2    -0.403912312992E+03    0.88238E-01   -0.70386E-01 16088   0.730E+00    0.227E+00
DAV:   3    -0.403910558317E+03    0.17547E-02   -0.97746E-02 15592   0.252E+00    0.170E+00
DAV:   4    -0.403913227826E+03   -0.26695E-02   -0.32885E-02 15848   0.219E+00    0.420E-01
DAV:   5    -0.403911190392E+03    0.20374E-02   -0.12853E-02 15800   0.126E+00    0.117E-01
DAV:   6    -0.403911304389E+03   -0.11400E-03   -0.16093E-03 15928   0.385E-01    0.128E-01
DAV:   7    -0.403911265351E+03    0.39037E-04   -0.18842E-04 13672   0.174E-01    0.190E-02
DAV:   8    -0.403911254602E+03    0.10750E-04   -0.17640E-05  7136   0.823E-02
   1 F= -.40391125E+03 E0= -.40391125E+03  d E =-.183525E-34

MgSc3F11, as DFT relaxed it:
C2/c; a 13.873, b 6.282, c 8.801, α 90.0, β 97.9, γ 90.0
Mg 4d 0.750 0.750 0.500
Sc 8f 0.862 0.288 0.621
Sc 4e 0.000 0.744 0.750
F 8f 0.931 0.708 0.933
F 8f 0.768 0.934 0.994
F 4e 0.000 0.387 0.750
F 8f 0.801 0.713 0.308
F 8f 0.875 0.625 0.616
F 8f 0.919 0.999 0.175
Mg has 6 F at 1.93–2.04 Å; Sc has 7 F at 1.96–2.24 Å.

The relaxation of MgSc3F11 on the coarser k-mesh, printed by the script:
step  energy/eV  volume/Å³  force/(eV/Å)  pressure/GPa  cycles
   1  -277.3747    380.942        0.0954        -0.042      10
   2  -277.3813    379.815        0.0113        -0.005      12

VASP's OSZICAR for MgSc3F11, on the final 4×4×3 k-mesh:
       N       E                     dE             d eps       ncg     rms          rms(c)
DAV:   1    -0.277752662968E+03   -0.27775E+03   -0.57820E+00  9024   0.182E+01    0.344E+00
DAV:   2    -0.277385431098E+03    0.36723E+00   -0.88988E-01  9168   0.102E+01    0.903E-01
DAV:   3    -0.277385994321E+03   -0.56322E-03   -0.18156E-01  9432   0.275E+00    0.697E-01
DAV:   4    -0.277389159345E+03   -0.31650E-02   -0.59746E-02  9328   0.210E+00    0.447E-01
DAV:   5    -0.277385198936E+03    0.39604E-02   -0.26379E-02  9552   0.141E+00    0.185E-01
DAV:   6    -0.277384745956E+03    0.45298E-03   -0.23776E-03  9144   0.559E-01    0.538E-02
DAV:   7    -0.277384727063E+03    0.18893E-04   -0.21566E-04  9576   0.135E-01    0.185E-02
DAV:   8    -0.277384723041E+03    0.40218E-05   -0.10775E-05  4384   0.500E-02
   1 F= -.27738472E+03 E0= -.27738472E+03  d E =-.670830E-13

ScF3, as DFT relaxed it:
Pm-3m; a 4.020, b 4.020, c 4.020, α 90.0, β 90.0, γ 90.0
Sc 1a 0.000 0.000 0.000
F 3d 0.500 0.000 0.000
Sc has 6 F at 2.01 Å.

The relaxation of ScF3 on the coarser k-mesh, printed by the script:
step  energy/eV  volume/Å³  force/(eV/Å)  pressure/GPa  cycles
   1   -39.0897     65.407             0        -0.666       8
   2  -39.09026      64.97             0         0.003      13

VASP's OSZICAR for ScF3, on the final 6×6×6 k-mesh:
       N       E                     dE             d eps       ncg     rms          rms(c)
DAV:   1    -0.391117558429E+02   -0.39112E+02   -0.61079E-01  1632   0.141E+01    0.864E-01
DAV:   2    -0.390919111793E+02    0.19845E-01   -0.29354E-02  2064   0.333E+00    0.335E-01
DAV:   3    -0.390914328415E+02    0.47834E-03   -0.44104E-03  1808   0.729E-01    0.169E-01
DAV:   4    -0.390912915753E+02    0.14127E-03   -0.81112E-04  2288   0.373E-01    0.416E-02
DAV:   5    -0.390912138432E+02    0.77732E-04   -0.10430E-04  2256   0.118E-01    0.235E-02
DAV:   6    -0.390912141220E+02   -0.27888E-06   -0.15145E-05  2304   0.779E-02    0.347E-03
DAV:   7    -0.390912017815E+02    0.12341E-04   -0.58770E-07  1248   0.807E-03    0.146E-03
DAV:   8    -0.390911996661E+02    0.21154E-05   -0.19181E-07  1312   0.615E-03    0.175E-04
DAV:   9    -0.390911992867E+02    0.37937E-06   -0.67053E-08  1008   0.404E-03
   1 F= -.39091199E+02 E0= -.39091199E+02  d E =-.122971E-53

The lowest states of the two searches for MgSc3F11, in the potential:
group  atoms  Å³/atom  meV/atom
C2/c      30    12.70       0.0
C2/c      30    12.68       5.8
P2/c      30    12.67       7.2
P1        30    12.61       7.9
P1        30    12.61      10.9
P1        30    12.66      12.3
C2/c      30    12.90      12.9
Cc        30    12.90      15.5
P2/c      30    12.89      18.2
Cc        30    12.98      18.3
P-1       30    13.13      18.6
P-1       30    13.12      18.8

The lowest of them:
C2/c; a 13.907, b 6.291, c 8.794, α 90.0, β 98.0, γ 90.0
Mg 4c 0.750 0.750 0.000
Sc 8f 0.863 0.287 0.121
Sc 4e 0.000 0.744 0.250
F 8f 0.931 0.709 0.433
F 8f 0.766 0.933 0.497
F 4e 0.000 0.387 0.250
F 8f 0.802 0.718 0.809
F 8f 0.875 0.622 0.119
F 8f 0.920 0.000 0.672
Mg has 6 F at 1.93–2.06 Å; Sc has 7 F at 1.96–2.24 Å.

The lowest states of the two searches for MgSc4F14, in the potential:
group  atoms  Å³/atom  meV/atom
Cc        38    12.62       0.0
P1        57    12.58       0.5
P1        57    12.58       0.5
C2        38    12.69       1.4
P1        19    12.58       1.7
C2        38    12.65       2.9
P-1       57    12.54       3.2
P1        57    12.49       3.4
C2        38    12.63       3.5
C2        38    12.63       3.5
C2        38    12.51       3.8
P1        57    12.61       3.8

The lowest of them:
Cc; a 19.486, b 6.248, c 8.831, α 90.0, β 116.9, γ 90.0
Mg 4a 0.548 0.247 0.247
Sc 4a 0.959 0.782 0.755
Sc 4a 0.746 0.239 0.248
Sc 4a 0.852 0.764 0.253
Sc 4a 0.637 0.219 0.737
F 4a 0.746 0.888 0.245
F 4a 0.951 0.881 0.247
F 4a 0.909 0.506 0.217
F 4a 0.910 0.817 0.501
F 4a 0.504 0.270 0.003
F 4a 0.536 0.072 0.730
F 4a 0.564 0.437 0.775
F 4a 0.587 0.201 0.489
F 4a 0.674 0.493 0.206
F 4a 0.811 0.503 0.313
F 4a 0.700 0.223 0.994
F 4a 0.791 0.208 0.502
F 4a 0.850 0.881 0.748
F 4a 0.647 0.881 0.753
Mg has 6 F at 1.93–2.07 Å; Sc has 7 F at 1.96–2.22 Å.

The lowest of them:
P2/c; a 8.284, b 6.279, c 8.649, α 90.0, β 92.6, γ 90.0
Mg 4g 0.302 0.260 0.648
Sc 2f 0.500 0.187 0.250
Sc 4g 0.118 0.278 0.052
F 4g 0.213 0.280 0.851
F 2e 0.000 0.295 0.250
F 2f 0.500 0.150 0.750
F 4g 0.726 0.058 0.349
F 4g 0.103 0.383 0.552
F 4g 0.653 0.428 0.342
F 4g 0.608 0.215 0.053
F 2a 0.000 0.000 0.000
Mg has 6 F at 1.94–2.01 Å; Sc has 7 F at 1.94–2.28 Å.

The lowest states of the two searches for Mg2Sc3InF16, in the potential:
group  atoms  Å³/atom  meV/atom
P1        44    12.71       0.0
Pc        44    12.71       0.0
P1        44    12.71       0.1
P-1       44    12.70       0.3
P1        22    12.70       0.3
P1        22    12.70       0.3
P-1       44    12.70       0.3
P1        44    12.70       0.3
P1        44    12.70       0.3
P-1       44    12.70       0.3
P1        22    12.70       0.3
P-1       44    12.70       0.3

The lowest of them:
P1; a 6.467, b 8.648, c 10.790, α 112.0, β 91.7, γ 90.1
Mg 0.547 0.821 0.826
Mg 0.047 0.322 0.322
Mg 0.048 0.321 0.826
Mg 0.547 0.822 0.323
Sc 0.018 0.984 0.476
Sc 0.518 0.484 0.980
Sc 0.075 0.662 0.169
Sc 0.547 0.513 0.506
Sc 0.047 0.014 0.010
Sc 0.546 0.132 0.140
In 0.046 0.631 0.639
In 0.578 0.162 0.670
F 0.587 0.989 0.752
F 0.360 0.298 0.812
F 0.363 0.688 0.669
F 0.071 0.846 0.097
F 0.294 0.070 0.571
F 0.038 0.181 0.928
F 0.540 0.681 0.425
F 0.046 0.826 0.828
F 0.861 0.798 0.307
F 0.081 0.492 0.249
F 0.420 0.643 0.163
F 0.021 0.800 0.548
F 0.796 0.574 0.074
F 0.859 0.187 0.170
F 0.509 0.652 0.899
F 0.232 0.846 0.339
F 0.058 0.459 0.721
F 0.728 0.666 0.679
F 0.924 0.141 0.663
F 0.526 0.300 0.052
F 0.860 0.474 0.465
F 0.173 0.502 0.986
F 0.013 0.153 0.397
F 0.736 0.350 0.842
F 0.237 0.455 0.474
F 0.552 0.965 0.222
F 0.734 0.956 0.980
F 0.569 0.347 0.596
F 0.362 0.977 0.970
F 0.678 0.002 0.482
F 0.232 0.170 0.179
F 0.547 0.322 0.323
Mg has 6 F at 1.92–2.05 Å; Sc has 7 F at 1.96–2.23 Å; In has 7 F at 2.00–2.26 Å.

The lowest states of the two searches for SmIn3F12, in the potential:
group  atoms  Å³/atom  meV/atom
P-1       32    13.23       0.0
Pmn21     32    11.68       1.9
P21       32    11.65       2.3
Pm        16    11.59       2.5
Pm        16    11.59       2.5
P21/m     32    11.60       4.3
P-1       32    11.66       4.7
P-1       32    11.65       4.7
Pm        32    11.66       5.0
Pm        32    11.66       5.0
Cc        32    11.59       5.2
P21/m     32    11.65       5.5

The lowest of them:
P-1; a 6.819, b 7.774, c 8.683, α 111.6, β 97.0, γ 91.3
Sm 2i 0.698 0.256 0.713
In 2i 0.785 0.955 0.227
In 2i 0.794 0.491 0.242
In 2i 0.699 0.755 0.710
F 2i 0.118 0.458 0.258
F 2i 0.514 0.576 0.769
F 2i 0.465 0.997 0.228
F 2i 0.902 0.977 0.751
F 2i 0.798 0.229 0.249
F 2i 0.528 0.298 0.490
F 2i 0.238 0.140 0.025
F 2i 0.161 0.362 0.507
F 2i 0.225 0.622 0.009
F 2i 0.230 0.972 0.523
F 2i 0.961 0.730 0.241
F 2i 0.388 0.294 0.796
Sm has 7 F at 2.23–2.48 Å; In has 7 F at 2.02–2.22 Å.

The lowest states of the two searches for SmSc2F9, in the potential:
group  atoms  Å³/atom  meV/atom
C2/m      48    14.72       0.0
Pm        24    14.67      13.4
P-1       24    13.64      14.3
P-1       24    13.64      14.3
I-4m2     12    14.68      14.3
P-1       24    13.21      18.1
P-1       24    12.83      18.7
P-1       48    14.77      19.9
P1        24    13.08      24.5
P1        24    13.08      24.5
P1        24    13.27      25.0
P1        24    13.21      26.3

The lowest of them:
C2/m; a 44.083, b 4.004, c 8.046, α 90.0, β 95.5, γ 90.0
Sm 4i 0.216 0.500 0.365
Sm 4i 0.217 0.500 0.873
Sc 4i 0.137 0.000 0.322
Sc 4i 0.046 0.000 0.274
Sc 4i 0.137 0.000 0.822
Sc 4i 0.046 0.000 0.774
F 4i 0.046 0.500 0.274
F 4i 0.092 0.000 0.299
F 4i 0.136 0.000 0.571
F 4i 0.242 0.000 0.410
F 4i 0.238 0.000 0.757
F 4i 0.141 0.500 0.325
F 4i 0.183 0.000 0.847
F 4i 0.196 0.500 0.607
F 4i 0.307 0.000 0.894
F 4i 0.316 0.500 0.652
F 4i 0.364 0.500 0.929
F 4i 0.500 0.500 0.751
F 4i 0.046 0.000 0.524
F 4i 0.454 0.500 0.976
F 4i 0.046 0.500 0.774
F 4i 0.091 0.000 0.797
F 4i 0.232 0.000 0.060
F 4i 0.139 0.500 0.823
Sm has 8 or 9 F at 2.23–2.56 Å; Sc has 6 F at 2.00–2.03 Å.

The lowest states of the two searches for ScIn3F12, in the potential:
group  atoms  Å³/atom  meV/atom
P-1       32    14.88       0.0
R-3       32    14.89       0.0
R-3       32    14.91       0.0
P21       32    14.88       0.0
R32       32    14.86       0.0
R32       32    14.90       0.0
R-3       16    14.86       0.0
R-3       16    14.92       0.0
P-1       32    14.91       0.1
P-1       32    14.84       0.1
P-1       32    14.90       0.1
P-1       32    14.88       0.1

The lowest of them:
P-1; a 5.371, b 5.688, c 15.640, α 85.5, β 90.0, γ 90.0
Sc 2i 0.250 0.254 0.375
In 2i 0.750 0.746 0.875
In 2i 0.250 0.246 0.875
In 2i 0.750 0.754 0.375
F 2i 0.359 0.257 0.251
F 2i 0.561 0.436 0.905
F 2i 0.440 0.935 0.905
F 2i 0.131 0.250 0.000
F 2i 0.061 0.943 0.155
F 2i 0.938 0.443 0.154
F 2i 0.634 0.758 0.250
F 2i 0.953 0.058 0.348
F 2i 0.053 0.552 0.348
F 2i 0.856 0.749 0.502
F 2i 0.453 0.550 0.598
F 2i 0.554 0.043 0.598
Sc has 6 F at 2.01 Å; In has 6 F at 2.06 Å.

The lowest states of the two searches for Sc3InF12, in the potential:
group  atoms  Å³/atom  meV/atom
P-1       32    15.53       0.0
R-3       32    15.48       0.0
P21/c     32    15.52       0.0
R32       32    15.48       0.1
R-3       16    15.45       0.1
R-3       16    15.45       0.1
P1        48    15.49       0.1
P-1       32    15.45       0.2
P-1       16    15.46       0.2
P-1       16    15.46       0.2
P-1       16    15.45       0.2
P-1       16    15.45       0.2

The lowest of them:
P-1; a 5.539, b 5.665, c 15.846, α 91.8, β 90.0, γ 90.0
Sc 2i 0.750 0.253 0.374
Sc 2i 0.250 0.747 0.875
Sc 2i 0.750 0.247 0.876
In 2i 0.250 0.753 0.375
F 2i 0.827 0.249 0.498
F 2i 0.547 0.543 0.394
F 2i 0.474 0.024 0.893
F 2i 0.042 0.455 0.356
F 2i 0.974 0.971 0.858
F 2i 0.675 0.244 0.752
F 2i 0.320 0.745 0.750
F 2i 0.048 0.039 0.645
F 2i 0.541 0.950 0.606
F 2i 0.819 0.251 0.000
F 2i 0.527 0.525 0.893
F 2i 0.026 0.470 0.858
Sc has 6 F at 2.01 Å; In has 6 F at 2.05–2.06 Å.
